# Thermoelectric transport: RbCu2BO3, polymorph S6

The nominal charges in RbCu2BO3 are Rb +1, Cu +1, B +3 and O -2.

Seebeck coefficient from the bands alone at 300 K, by net doping, for S6 with a gap of 4.46 eV, in μV/K (VASP, r²SCAN without spin–orbit coupling; BoltzTraP2; ± is the largest change with a tenth of the k-points left out)
| State | Carriers | 10¹⁸ per cm³ | 10¹⁹ | 10²⁰ | 10¹⁹, with the rate following the density of states |
| --- | --- | --- | --- | --- | --- |
| S6 | holes | +572 | +375 ± 1 | +187 | +319 |
| S6 | electrons | −578 | −381 ± 1 | −196 | −314 |

No power factor or zT
Neither is given for holes and electrons, since their scattering wasn't calculated.
